# Searches of neighbouring compositions: Cs8Na8LiGaCuAgCl20

DFT here is VASP in r²SCAN+rVV10. “The potential” is a learned interatomic potential.

Cs2Na3Cl5, as DFT relaxed it:
P21/m; a 4.083, b 5.609, c 23.858, α 90.0, β 94.9, γ 90.0
Cs 2e 0.592 0.250 0.684
Cs 2e 0.531 0.750 0.562
Na 2e 0.851 0.250 0.201
Na 2e 0.312 0.750 0.121
Na 2e 0.771 0.250 0.041
Cl 2e 0.030 0.250 0.561
Cl 2e 0.093 0.750 0.686
Cl 2e 0.312 0.250 0.123
Cl 2e 0.850 0.750 0.198
Cl 2e 0.231 0.250 0.961
Cs has 8 Cl at 3.45–3.58 Å; Na has 5 or 6 Cl at 2.69–2.83 Å.

The relaxation of Cs2Na3Cl5 on the coarser k-mesh, printed by the script:
step   energy/eV  volume/Å³  force/(eV/Å)  pressure/GPa  cycles
   1  -226.06147    544.309        0.0364         0.047      15
   2  -226.04529    555.267        0.0369        -0.419      12
   3  -226.06555    544.332        0.0051         0.063      13

VASP's OSZICAR for Cs2Na3Cl5, on the final 6×4×1 k-mesh:
       N       E                     dE             d eps       ncg     rms          rms(c)
DAV:   1    -0.226082111024E+03   -0.22608E+03   -0.32265E+00  2896   0.121E+01    0.305E+00
DAV:   2    -0.226143636500E+03   -0.61525E-01   -0.12856E+00  2976   0.467E+00    0.266E+00
DAV:   3    -0.226115796225E+03    0.27840E-01   -0.53312E-02  3448   0.111E+00    0.181E+00
DAV:   4    -0.226074924997E+03    0.40871E-01   -0.46145E-02  3304   0.153E+00    0.298E-01
DAV:   5    -0.226072675113E+03    0.22499E-02   -0.45914E-02  2976   0.649E-01    0.273E-01
DAV:   6    -0.226070886938E+03    0.17882E-02   -0.40643E-03  3424   0.217E-01    0.222E-01
DAV:   7    -0.226069072253E+03    0.18147E-02   -0.49882E-04  3016   0.155E-01    0.141E-01
DAV:   8    -0.226067180832E+03    0.18914E-02   -0.13238E-03  3016   0.351E-01    0.670E-02
DAV:   9    -0.226067191092E+03   -0.10260E-04   -0.20971E-03  2984   0.160E-01    0.640E-02
DAV:  10    -0.226067203182E+03   -0.12090E-04   -0.51675E-04  3488   0.722E-02    0.584E-02
DAV:  11    -0.226067172917E+03    0.30265E-04   -0.31476E-05  2768   0.288E-02    0.512E-02
DAV:  12    -0.226067173500E+03   -0.58255E-06   -0.50755E-05  2664   0.245E-02
   1 F= -.22606717E+03 E0= -.22606717E+03  d E =-.136333E-11

CsNaCl2, as DFT relaxed it:
Pm; a 4.096, b 5.628, c 24.724, α 90.0, β 90.0, γ 90.0
Cs 1b 0.392 0.500 0.884
Cs 1a 0.393 0.000 0.766
Cs 1b 0.391 0.500 0.120
Cs 1a 0.391 0.000 0.002
Cs 1a 0.391 0.000 0.238
Na 1a 0.393 0.000 0.580
Na 1b 0.892 0.500 0.502
Na 1b 0.894 0.500 0.656
Na 1a 0.390 0.000 0.424
Na 1b 0.890 0.500 0.348
Cl 1a 0.893 0.000 0.654
Cl 1a 0.892 0.000 0.885
Cl 1b 0.893 0.500 0.765
Cl 1b 0.393 0.500 0.581
Cl 1b 0.891 0.500 0.002
Cl 1b 0.891 0.500 0.239
Cl 1b 0.391 0.500 0.423
Cl 1a 0.891 0.000 0.350
Cl 1a 0.891 0.000 0.120
Cl 1a 0.892 0.000 0.502
Cs has 8 Cl at 3.45–3.58 Å; Na has 5 or 6 Cl at 2.69–2.83 Å.

The relaxation of CsNaCl2 on the coarser k-mesh, printed by the script:
step   energy/eV  volume/Å³  force/(eV/Å)  pressure/GPa  cycles
   1  -249.38905    568.457        0.0369         0.109      17
   2  -249.37729    579.902        0.0353        -0.343      13
   3  -249.39289    569.988        0.0076         0.062      12

VASP's OSZICAR for CsNaCl2, on the final 6×4×1 k-mesh:
       N       E                     dE             d eps       ncg     rms          rms(c)
DAV:   1    -0.249421011888E+03   -0.24942E+03   -0.35278E+00  2944   0.115E+01    0.337E+00
DAV:   2    -0.249476476496E+03   -0.55465E-01   -0.12532E+00  3080   0.421E+00    0.277E+00
DAV:   3    -0.249439844797E+03    0.36632E-01   -0.55974E-02  3360   0.119E+00    0.168E+00
DAV:   4    -0.249401880539E+03    0.37964E-01   -0.48622E-02  3240   0.129E+00    0.267E-01
DAV:   5    -0.249399993985E+03    0.18866E-02   -0.45683E-02  2912   0.623E-01    0.345E-01
DAV:   6    -0.249398103760E+03    0.18902E-02   -0.38054E-03  3592   0.224E-01    0.270E-01
DAV:   7    -0.249396320419E+03    0.17833E-02   -0.49275E-04  3008   0.150E-01    0.188E-01
DAV:   8    -0.249394613735E+03    0.17067E-02   -0.98782E-04  3016   0.245E-01    0.706E-02
DAV:   9    -0.249394412969E+03    0.20077E-03   -0.18601E-03  3136   0.169E-01    0.451E-02
DAV:  10    -0.249394523225E+03   -0.11026E-03   -0.12243E-03  2864   0.817E-02    0.467E-02
DAV:  11    -0.249394518724E+03    0.45015E-05   -0.36233E-05  2616   0.200E-02
   1 F= -.24939452E+03 E0= -.24939452E+03  d E =-.413914E-17

CsGaCl2, as DFT relaxed it:
Pnma; a 9.180, b 4.667, c 11.989, α 90.0, β 90.0, γ 90.0
Cs 4c 0.638 0.250 0.834
Ga 4c 0.960 0.750 0.982
Cl 4c 0.285 0.250 0.954
Cl 4c 0.911 0.750 0.788
Cs has 8 Cl at 3.45–3.71 Å; Ga has 2 Cl at 2.37 Å.

The relaxation of CsGaCl2 on the coarser k-mesh, printed by the script:
step   energy/eV  volume/Å³  force/(eV/Å)  pressure/GPa  cycles
   1   -221.6596    511.562        0.0738           0.2      28
   2   -221.6536    521.846        0.0877        -0.122      15
   3  -221.66813    513.777        0.0206         0.022      18
   4  -221.66874     513.65        0.0036         0.034      12

VASP's OSZICAR for CsGaCl2, on the final 5×3×2 k-mesh:
       N       E                     dE             d eps       ncg     rms          rms(c)
DAV:   1    -0.221739695058E+03   -0.22174E+03   -0.38708E+00  2568   0.111E+01    0.385E+00
DAV:   2    -0.221721555021E+03    0.18140E-01   -0.57300E-01  3840   0.531E+00    0.584E+00
DAV:   3    -0.221728305449E+03   -0.67504E-02   -0.39191E-02  3392   0.884E-01    0.612E+00
DAV:   4    -0.221728997612E+03   -0.69216E-03   -0.52423E-03  4368   0.347E-01    0.630E+00
DAV:   5    -0.221734838712E+03   -0.58411E-02   -0.73727E-02  3216   0.235E+00    0.798E+00
DAV:   6    -0.221733679118E+03    0.11596E-02   -0.11665E-02  3608   0.586E-01    0.806E+00
DAV:   7    -0.221732652362E+03    0.10268E-02   -0.26101E-03  4440   0.201E-01    0.799E+00
DAV:   8    -0.221732696243E+03   -0.43881E-04   -0.25703E-04  3776   0.768E-02    0.803E+00
DAV:   9    -0.221731952326E+03    0.74392E-03   -0.88477E-04  3984   0.175E-01    0.776E+00
DAV:  10    -0.221732372871E+03   -0.42054E-03   -0.85390E-04  4416   0.108E-01    0.731E+00
DAV:  11    -0.221732919550E+03   -0.54668E-03   -0.35763E-04  4344   0.101E-01    0.694E+00
DAV:  12    -0.221734354608E+03   -0.14351E-02   -0.99237E-04  4008   0.207E-01    0.613E+00
DAV:  13    -0.221735881278E+03   -0.15267E-02   -0.65981E-03  3944   0.554E-01    0.368E+00
DAV:  14    -0.221735815360E+03    0.65918E-04   -0.12084E-03  3512   0.167E-01    0.369E+00
DAV:  15    -0.221735948482E+03   -0.13312E-03   -0.38691E-04  4208   0.114E-01    0.298E+00
DAV:  16    -0.221735669232E+03    0.27925E-03   -0.39380E-04  3800   0.149E-01    0.194E+00
DAV:  17    -0.221735348855E+03    0.32038E-03   -0.48963E-04  3832   0.140E-01    0.916E-01
DAV:  18    -0.221735434941E+03   -0.86086E-04   -0.12795E-04  3488   0.561E-02    0.798E-01
DAV:  19    -0.221735399030E+03    0.35911E-04   -0.13324E-04  3344   0.108E-01    0.310E-01
DAV:  20    -0.221735493352E+03   -0.94322E-04   -0.84571E-05  3488   0.550E-02    0.156E-01
DAV:  21    -0.221735473747E+03    0.19605E-04   -0.85116E-06  2184   0.146E-02    0.922E-02
DAV:  22    -0.221735473790E+03   -0.43683E-07   -0.41813E-06  1864   0.195E-02
   1 F= -.22173547E+03 E0= -.22173547E+03  d E =-.134531E-20

Cs2GaCuCl4, as DFT relaxed it:
Ima2; a 7.001, b 14.393, c 9.396, α 90.0, β 90.0, γ 90.0
Cs 4b 0.750 0.347 0.378
Cs 4b 0.250 0.138 0.229
Ga 4b 0.250 0.063 0.608
Cu 4b 0.250 0.925 0.486
Cl 4b 0.750 0.907 0.857
Cl 4b 0.250 0.900 0.245
Cl 8c 0.994 0.820 0.559
Cs has 9 Cl at 3.44–4.05 Å; Ga has 3 Cl at 2.38–2.44 Å; Cu has 3 Cl at 2.29–2.44 Å; Ga–Cu contacts of 2.29 Å.

The relaxation of Cs2GaCuCl4 on the coarser k-mesh, printed by the script:
step   energy/eV  volume/Å³  force/(eV/Å)  pressure/GPa  cycles
   1  -219.68052    471.366        0.2856        -0.045      14
   2  -219.67198    480.856        0.2843        -0.439      15
   3  -219.69877    472.622        0.0234         0.076      12
   4  -219.69916    473.335        0.0048        -0.094      17
   5  -219.69905    472.104        0.0205          0.17      13
   6  -219.69908    472.739        0.0043         0.185      14
   7   -219.6992    473.077         0.005         0.116      16
   8  -219.69917    473.183        0.0032         0.104      16
   9  -219.69922    473.688         0.001        -0.056      15
  10  -219.69927    473.415        0.0008         0.014      18

VASP's OSZICAR for Cs2GaCuCl4, on the final 4×3×3 k-mesh:
       N       E                     dE             d eps       ncg     rms          rms(c)
DAV:   1    -0.219691630225E+03   -0.21969E+03   -0.32774E+00  2828   0.100E+01    0.352E+00
DAV:   2    -0.219691616619E+03    0.13606E-04   -0.34748E-01  4232   0.480E+00    0.359E+00
DAV:   3    -0.219697619825E+03   -0.60032E-02   -0.52817E-02  4540   0.115E+00    0.340E+00
DAV:   4    -0.219711656121E+03   -0.14036E-01   -0.67143E-02  4912   0.205E+00    0.266E+00
DAV:   5    -0.219702188040E+03    0.94681E-02   -0.59649E-02  4592   0.203E+00    0.764E-01
DAV:   6    -0.219702426040E+03   -0.23800E-03   -0.12364E-02  4376   0.516E-01    0.768E-01
DAV:   7    -0.219702296632E+03    0.12941E-03   -0.20655E-03  4988   0.260E-01    0.427E-01
DAV:   8    -0.219701590542E+03    0.70609E-03   -0.13946E-03  4008   0.391E-01    0.391E-01
DAV:   9    -0.219701890206E+03   -0.29966E-03   -0.24300E-04  3600   0.563E-02    0.114E-01
DAV:  10    -0.219701883788E+03    0.64178E-05   -0.16688E-05  2832   0.167E-02    0.106E-01
DAV:  11    -0.219701815679E+03    0.68108E-04   -0.98527E-06  2568   0.286E-02    0.386E-02
DAV:  12    -0.219701818044E+03   -0.23642E-05   -0.33327E-06  2456   0.138E-02
   1 F= -.21970182E+03 E0= -.21970182E+03  d E =-.333036E-14

CsGaCl3, as DFT relaxed it:
P-1; a 5.781, b 7.239, c 8.172, α 67.0, β 82.4, γ 87.2
Cs 2i 0.251 0.191 0.174
Ga 2i 0.927 0.604 0.363
Cl 2i 0.196 0.736 0.120
Cl 2i 0.735 0.879 0.365
Cl 2i 0.708 0.431 0.266
Cs has 10 Cl at 3.53–3.79 Å; Ga has 3 Cl at 2.23–2.26 Å.

The relaxation of CsGaCl3 on the coarser k-mesh, printed by the script:
step   energy/eV  volume/Å³  force/(eV/Å)  pressure/GPa  cycles
   1  -126.71982    336.422        0.1367         -0.75      16
   2  -126.75032    329.725        0.1396        -0.575      11
   3  -126.78626    318.974        0.1139        -0.217      11
   4  -126.79397    310.399        0.0491         0.118      11
   5  -126.79701    310.387        0.0225         0.144      11
   6  -126.79827    313.306        0.0143        -0.014      18
   7  -126.79877    311.944        0.0056         0.032      14

VASP's OSZICAR for CsGaCl3, on the final 4×4×3 k-mesh:
       N       E                     dE             d eps       ncg     rms          rms(c)
DAV:   1    -0.126822216729E+03   -0.12682E+03   -0.25667E+00  3996   0.133E+01    0.400E+00
DAV:   2    -0.126793720592E+03    0.28496E-01   -0.23431E-01  4992   0.824E+00    0.330E+00
DAV:   3    -0.126799979379E+03   -0.62588E-02   -0.54551E-02  6024   0.165E+00    0.246E+00
DAV:   4    -0.126799813181E+03    0.16620E-03   -0.11656E-02  5816   0.119E+00    0.893E-01
DAV:   5    -0.126799454755E+03    0.35843E-03   -0.13747E-03  5324   0.353E-01    0.305E-01
DAV:   6    -0.126799224452E+03    0.23030E-03   -0.24794E-04  5952   0.113E-01    0.318E-02
DAV:   7    -0.126799250748E+03   -0.26296E-04   -0.43253E-05  4200   0.349E-02    0.288E-02
DAV:   8    -0.126799217598E+03    0.33150E-04   -0.89819E-06  3584   0.130E-02    0.183E-02
DAV:   9    -0.126799233960E+03   -0.16362E-04   -0.12034E-06  3120   0.931E-03    0.710E-03
DAV:  10    -0.126799216892E+03    0.17068E-04   -0.50584E-07  2968   0.789E-03    0.163E-02
DAV:  11    -0.126799231344E+03   -0.14451E-04   -0.34017E-07  3104   0.842E-03    0.486E-03
DAV:  12    -0.126799226753E+03    0.45907E-05   -0.20951E-07  2944   0.320E-03    0.737E-04
DAV:  13    -0.126799226164E+03    0.58861E-06   -0.15523E-07  2584   0.341E-03
   1 F= -.12679923E+03 E0= -.12679923E+03  d E =-.103327E-25

Ga, as DFT relaxed it:
Cmce; a 4.426, b 7.563, c 4.526, α 90.0, β 90.0, γ 90.0
Ga 8f 0.500 0.845 0.414
Ga has 7 neighbours at 2.48–2.75 Å.

The relaxation of Ga on the coarser k-mesh, printed by the script:
step  energy/eV  volume/Å³  force/(eV/Å)  pressure/GPa  cycles
   1  -43.91429     76.688        0.1062        -0.796      14
   2  -43.91653     75.164        0.1001         0.557      10
   3   -43.9208     75.692        0.0376          0.06      11
   4   -43.9229      75.76          0.01         0.018      10

VASP's OSZICAR for Ga, on the final 9×9×7 k-mesh:
       N       E                     dE             d eps       ncg     rms          rms(c)
DAV:   1    -0.439208175531E+02   -0.43921E+02   -0.16161E+00 12280   0.102E+01    0.648E+00
DAV:   2    -0.439019580685E+02    0.18859E-01   -0.13839E-01 11864   0.530E+00    0.517E+00
DAV:   3    -0.439138539963E+02   -0.11896E-01   -0.66455E-02 12048   0.217E+00    0.347E+00
DAV:   4    -0.439611155275E+02   -0.47262E-01   -0.68849E-02 11216   0.229E+00    0.165E+01
DAV:   5    -0.439122265148E+02    0.48889E-01   -0.34748E-02 11720   0.101E+00    0.320E+00
DAV:   6    -0.439116368244E+02    0.58969E-03   -0.15393E-03  9960   0.174E-01    0.212E+00
DAV:   7    -0.439110920578E+02    0.54477E-03   -0.49591E-05 10832   0.429E-02    0.130E+00
DAV:   8    -0.439107227754E+02    0.36928E-03   -0.10029E-05 10784   0.406E-02    0.674E-01
DAV:   9    -0.439104579150E+02    0.26486E-03   -0.49104E-06  8544   0.153E-02    0.109E-01
DAV:  10    -0.439104217680E+02    0.36147E-04   -0.74129E-07  8208   0.619E-03    0.213E-02
DAV:  11    -0.439104111089E+02    0.10659E-04   -0.76689E-08  7560   0.284E-03    0.477E-03
DAV:  12    -0.439104122826E+02   -0.11736E-05   -0.29085E-08  6184   0.177E-03
   1 F= -.43910412E+02 E0= -.43908278E+02  d E =-.426816E-02

GaCu3, as DFT relaxed it:
Pmmn (origin choice 1); a 4.171, b 5.089, c 4.517, α 90.0, β 90.0, γ 90.0
Ga 2a 0.000 0.000 0.668
Cu 2b 0.000 0.500 0.664
Cu 4e 0.000 0.749 0.162
Ga has 12 neighbours at 2.54–2.62 Å; Cu has 12 neighbours at 2.54–2.62 Å.

The relaxation of GaCu3 on the coarser k-mesh, printed by the script:
step  energy/eV  volume/Å³  force/(eV/Å)  pressure/GPa  cycles
   1  -86.17129     96.716         0.072        -1.356      19
   2  -86.16897      95.84        0.0655         0.014      12
   3  -86.18137     95.736        0.0104         0.212      11
   4  -86.18201     95.877        0.0043         0.108      12

VASP's OSZICAR for GaCu3, on the final 8×7×7 k-mesh:
       N       E                     dE             d eps       ncg     rms          rms(c)
DAV:   1    -0.867593885669E+02   -0.86759E+02   -0.46877E+00 13008   0.321E+01    0.102E+01
DAV:   2    -0.864483528663E+02    0.31104E+00   -0.48408E+00 11024   0.520E+01    0.706E+00
DAV:   3    -0.861645828777E+02    0.28377E+00   -0.12488E+00 11024   0.327E+01    0.262E+00
DAV:   4    -0.861498371755E+02    0.14746E-01   -0.21566E-01 13636   0.997E+00    0.219E+00
DAV:   5    -0.861626134856E+02   -0.12776E-01   -0.12025E-01 14100   0.267E+00    0.284E+00
DAV:   6    -0.861617624715E+02    0.85101E-03   -0.13630E-02 14984   0.863E-01    0.375E+00
DAV:   7    -0.861634578495E+02   -0.16954E-02   -0.13011E-02 14808   0.185E+00    0.190E+00
DAV:   8    -0.861635230039E+02   -0.65154E-04   -0.23002E-03 12216   0.308E-01    0.168E+00
DAV:   9    -0.861628570885E+02    0.66592E-03   -0.92657E-04 11488   0.812E-01    0.682E-01
DAV:  10    -0.861629425938E+02   -0.85505E-04   -0.21137E-04 12816   0.335E-01    0.866E-01
DAV:  11    -0.861626886916E+02    0.25390E-03   -0.70280E-05 11136   0.903E-02    0.331E-01
DAV:  12    -0.861627678903E+02   -0.79199E-04   -0.16713E-05 10736   0.906E-02    0.518E-01
DAV:  13    -0.861626069575E+02    0.16093E-03   -0.15166E-05 10924   0.495E-02    0.124E-01
DAV:  14    -0.861625824613E+02    0.24496E-04   -0.56047E-06  9140   0.382E-02    0.559E-02
DAV:  15    -0.861625631792E+02    0.19282E-04   -0.80110E-06 10076   0.196E-02    0.176E-02
DAV:  16    -0.861625666366E+02   -0.34575E-05   -0.57525E-07  6824   0.109E-02    0.665E-03
DAV:  17    -0.861625638883E+02    0.27483E-05   -0.26497E-07  5796   0.599E-03    0.329E-03
DAV:  18    -0.861625651379E+02   -0.12496E-05   -0.20552E-07  5364   0.416E-03
   1 F= -.86162565E+02 E0= -.86156842E+02  d E =-.114469E-01

CsGaCl4, as DFT relaxed it:
Pnma; a 11.594, b 7.001, c 9.300, α 90.0, β 90.0, γ 90.0
Cs 4c 0.320 0.750 0.666
Ga 4c 0.930 0.750 0.307
Cl 4c 0.218 0.250 0.547
Cl 4c 0.404 0.250 0.916
Cl 8d 0.416 0.500 0.333
Cs has 10 Cl at 3.49–3.86 Å; Ga has 4 Cl at 2.17–2.19 Å.

The relaxation of CsGaCl4 on the coarser k-mesh, printed by the script:
step   energy/eV  volume/Å³  force/(eV/Å)  pressure/GPa  cycles
   1  -284.43682    796.795         0.022        -0.528      14
   2  -284.48496    780.965        0.0223          -0.3      10
   3  -284.51637    754.845        0.0361         0.081      13

VASP's OSZICAR for CsGaCl4, on the final 4×3×2 k-mesh:
       N       E                     dE             d eps       ncg     rms          rms(c)
DAV:   1    -0.284602714583E+03   -0.28460E+03   -0.57695E+00  4072   0.152E+01    0.604E+00
DAV:   2    -0.284542621224E+03    0.60093E-01   -0.51871E-01  4928   0.889E+00    0.426E+00
DAV:   3    -0.284555179309E+03   -0.12558E-01   -0.12614E-01  5480   0.250E+00    0.236E+00
DAV:   4    -0.284553053912E+03    0.21254E-02   -0.24967E-02  5816   0.159E+00    0.123E+00
DAV:   5    -0.284552899857E+03    0.15405E-03   -0.49824E-03  5336   0.263E-01    0.632E-01
DAV:   6    -0.284551774070E+03    0.11258E-02   -0.12782E-03  5768   0.225E-01    0.234E-01
DAV:   7    -0.284552219967E+03   -0.44590E-03   -0.25226E-04  5440   0.120E-01    0.179E-01
DAV:   8    -0.284551794375E+03    0.42559E-03   -0.73302E-05  4920   0.355E-02    0.161E-01
DAV:   9    -0.284552180191E+03   -0.38582E-03   -0.11094E-05  3032   0.320E-02    0.153E-01
DAV:  10    -0.284552124876E+03    0.55314E-04   -0.37561E-06  2880   0.118E-02    0.108E-01
DAV:  11    -0.284552066560E+03    0.58317E-04   -0.24969E-06  2880   0.175E-02    0.601E-02
DAV:  12    -0.284552027850E+03    0.38710E-04   -0.10695E-06  2880   0.109E-02    0.288E-02
DAV:  13    -0.284551997961E+03    0.29889E-04   -0.12219E-06  2776   0.406E-03    0.524E-03
DAV:  14    -0.284551996713E+03    0.12473E-05   -0.57070E-07  2608   0.404E-03
   1 F= -.28455200E+03 E0= -.28455200E+03  d E =-.113476E-15

The lowest states of the two searches for CsNaCl2, in the potential:
group  atoms  Å³/atom  meV/atom
Pmm2      20    28.42       0.0
Ama2      16    28.64       1.9
Pm        20    28.97       5.0
Cmcm       8    29.78       5.1
Cmcm       8    29.78       5.1
Amm2      24    29.78       6.1
Pmmm      16    29.78       6.6
Pm        20    29.28       7.5
P21/m     16    29.35       7.6
Pm        16    29.35       7.7
Pmmm      12    28.97       8.1
Pm        20    29.29       8.6

The lowest of them:
Pm; a 4.091, b 5.625, c 24.702, α 90.0, β 90.0, γ 90.0
Cs 1b 0.391 0.500 0.885
Cs 1a 0.393 0.000 0.767
Cs 1b 0.389 0.500 0.120
Cs 1a 0.389 0.000 0.002
Cs 1a 0.390 0.000 0.237
Na 1a 0.394 0.000 0.581
Na 1b 0.893 0.500 0.502
Na 1b 0.894 0.500 0.657
Na 1a 0.392 0.000 0.423
Na 1b 0.892 0.500 0.347
Cl 1a 0.894 0.000 0.655
Cl 1a 0.892 0.000 0.885
Cl 1b 0.892 0.500 0.766
Cl 1b 0.394 0.500 0.582
Cl 1b 0.889 0.500 0.002
Cl 1b 0.890 0.500 0.238
Cl 1b 0.392 0.500 0.422
Cl 1a 0.892 0.000 0.349
Cl 1a 0.889 0.000 0.119
Cl 1a 0.893 0.000 0.502
Cs has 8 Cl at 3.44–3.57 Å; Na has 5 or 6 Cl at 2.69–2.84 Å.

The lowest states of the two searches for Cs2Na3Cl5, in the potential:
group  atoms  Å³/atom  meV/atom
Cmcm      20    27.21       0.0
Pnma      40    27.77       4.9
Pmmn      20    28.08       6.5
Pm        20    28.09       7.6
P21/m     20    29.07       8.7
Pm        20    28.61      11.3
C2/m      10    29.23      16.5
Cm        30    29.20      23.9
P21/m     20    28.73      27.6
Cm        30    29.43      31.6
P1        30    29.46      32.0
Imm2      30    28.70      33.2

The lowest of them:
Pm; a 4.082, b 5.610, c 23.859, α 90.0, β 94.9, γ 90.0
Cs 1b 0.715 0.500 0.924
Cs 1a 0.654 0.000 0.802
Cs 1b 0.594 0.500 0.680
Cs 1a 0.532 0.000 0.558
Na 1b 0.972 0.500 0.444
Na 1a 0.433 0.000 0.363
Na 1b 0.892 0.500 0.282
Na 1a 0.352 0.000 0.200
Na 1b 0.811 0.500 0.119
Na 1a 0.271 0.000 0.038
Cl 1b 0.154 0.500 0.802
Cl 1a 0.215 0.000 0.925
Cl 1b 0.032 0.500 0.557
Cl 1a 0.094 0.000 0.680
Cl 1b 0.433 0.500 0.365
Cl 1a 0.972 0.000 0.441
Cl 1b 0.352 0.500 0.201
Cl 1a 0.892 0.000 0.281
Cl 1b 0.273 0.500 0.041
Cl 1a 0.810 0.000 0.117
Cs has 8 Cl at 3.44–3.57 Å; Na has 5 or 6 Cl at 2.69–2.84 Å.

The lowest states of the two searches for CsGaCl2, in the potential:
group  atoms  Å³/atom  meV/atom
Pnma      16    31.97       0.0
Pnma      16    31.97       0.0
P21/m     32    32.84      11.2
Cmcm      16    33.31      12.8
Pnma      32    33.12      15.9
Pnma      16    33.12      15.9
P-1       24    32.52      15.9
C2/m      16    33.36      19.7
P21/m     32    33.41      21.5
P21/m     16    33.68      22.0
P21/m     16    33.67      22.0
C2        16    34.66      23.9

The lowest of them:
Pnma; a 9.161, b 4.645, c 12.021, α 90.0, β 90.0, γ 90.0
Cs 4c 0.133 0.250 0.333
Ga 4c 0.458 0.750 0.481
Cl 4c 0.787 0.250 0.456
Cl 4c 0.407 0.750 0.289
Cs has 8 Cl at 3.44–3.76 Å; Ga has 2 Cl at 2.36–2.37 Å. Ga–Ga bonds aren't listed.

The lowest states of the two searches for CsGaCuCl3, in the potential:
group  atoms  Å³/atom  meV/atom
C2/c      24    28.67       0.0
P-1       12    26.02       2.9
P-1       12    26.01       2.9
P1        24    27.86       5.3
P1        24    28.34       6.8
P-1       24    27.95       8.6
P1        24    29.74      11.9
P-1       24    29.90      12.4
P-1       24    29.92      12.4
P-1       12    29.99      12.7
P-1       24    30.20      13.7
P1        48    29.33      18.2

The lowest of them:
P-1; a 9.350, b 9.438, c 9.895, α 108.2, β 107.9, γ 110.3
Cs 2i 0.626 0.006 0.786
Cs 2i 0.840 0.720 0.214
Ga 2i 0.021 0.723 0.675
Ga 2i 0.655 0.452 0.675
Cu 2i 0.853 0.426 0.462
Cu 2i 0.609 0.536 0.462
Cl 2i 0.412 0.637 0.152
Cl 2i 0.245 0.748 0.414
Cl 2i 0.261 0.985 0.848
Cl 2i 0.831 0.835 0.586
Cl 2i 0.056 0.306 0.112
Cl 2i 0.622 0.372 0.244
Cs has 8 Cl at 3.37–3.62 Å; Ga has 3 Cl at 2.28–2.49 Å; Cu has 2 Cl at 2.30–2.44 Å; Cu–Cu contacts of 2.34 Å.

The lowest states of the two searches for CsGaAgCl3, in the potential:
group    atoms  Å³/atom  meV/atom
P-1         12    27.80       0.0
P-1         12    27.80       0.0
P-1         24    29.43       1.4
P1          24    28.09       4.8
P1          24    28.08       4.8
P1          48    28.30      10.7
R-3m        12    31.86      11.7
R-3m        12    31.85      11.7
P21/c       24    28.43      12.2
P1          48    29.23      12.7
P212121     24    28.45      12.8
P-1         12    28.74      14.0

The lowest of them:
P-1; a 6.078, b 6.263, c 9.202, α 84.7, β 73.6, γ 84.2
Cs 2i 0.683 0.277 0.353
Ga 2i 0.853 0.232 0.830
Ag 2i 0.831 0.881 0.016
Cl 2i 0.245 0.393 0.155
Cl 2i 0.918 0.756 0.419
Cl 2i 0.481 0.815 0.247
Cs has 9 Cl at 3.50–3.68 Å; Ga has 3 Cl at 2.32–2.38 Å; Ag has 2 Cl at 2.58–2.59 Å; Ag–Ag contacts of 2.59 Å.

The lowest states of the two searches for Cs2GaCuCl4, in the potential:
group  atoms  Å³/atom  meV/atom
Ima2      16    29.46       0.0
P1        32    29.52       7.2
P1        32    29.38      16.3
P1        16    31.14      33.0
P1        16    30.12      35.1
P1        16    32.45      35.5
P21       16    31.71      39.2
Pc        16    31.72      39.9
P21       16    31.18      40.7
P1        16    29.86      40.7
P1        24    30.26      41.5
P1        16    30.03      42.0

The lowest of them:
Ima2; a 6.994, b 14.382, c 9.373, α 90.0, β 90.0, γ 90.0
Cs 4b 0.750 0.654 0.623
Cs 4b 0.250 0.863 0.772
Ga 4b 0.250 0.935 0.391
Cu 4b 0.250 0.074 0.516
Cl 4b 0.750 0.093 0.142
Cl 4b 0.250 0.101 0.758
Cl 8c 0.993 0.181 0.439
Cs has 9 Cl at 3.43–4.07 Å; Ga has 3 Cl at 2.37–2.43 Å; Cu has 3 Cl at 2.31–2.48 Å; Ga–Cu contacts of 2.31 Å.

The lowest states of the two searches for Cs2GaAgCl4, in the potential:
group    atoms  Å³/atom  meV/atom
Pmc21       32    30.85       0.0
P-1         32    31.92       2.2
P1          16    31.89       4.5
P1          16    31.54       5.0
P1          16    31.54       5.0
P-1         16    31.99       8.6
P1          32    31.88       8.6
P1          32    30.80      10.5
P212121     32    30.94      11.0
P1          16    32.08      11.5
P1          16    32.42      12.9
P1          16    30.58      13.3

The lowest of them:
Pmc21; a 7.144, b 11.798, c 11.712, α 90.0, β 90.0, γ 90.0
Cs 2b 0.500 0.315 0.802
Cs 2b 0.500 0.158 0.201
Cs 2a 0.000 0.450 0.080
Cs 2a 0.000 0.050 0.928
Ga 2a 0.000 0.211 0.606
Ga 2b 0.500 0.361 0.457
Ag 2b 0.500 0.839 0.014
Ag 2a 0.000 0.732 0.905
Cl 2a 0.000 0.320 0.774
Cl 2a 0.000 0.187 0.203
Cl 2b 0.500 0.477 0.072
Cl 2b 0.500 0.041 0.934
Cl 4c 0.742 0.428 0.339
Cl 4c 0.240 0.092 0.672
Cs has 9 Cl at 3.42–4.05 Å; Ga has 3 Cl at 2.35 Å; Ag has 3 Cl at 2.55–2.75 Å; Ga–Ag contacts of 2.44–2.45 Å.
